# A shear to the peak of the stress for S1: In2Ni3Si3

Its self-consistent runs, the preliminary ones and those for corrections included. Energies and band edges depend on the program, functional, cutoff and k-points. Identical rows are listed once. This build of our DFT code has its own zero of energy, so its totals and levels can't be compared with an earlier build's, and its gaps can differ too
| Program | Functional | Cutoff (eV) | Cell | Å³/atom | k-points | Energy (eV) | Pressure (GPa) | Largest force (eV/Å) |
| --- | --- | --- | --- | --- | --- | --- | --- | --- |
| Our DFT code | r2scan+rvv10 | 500 | Ni12In8Si12 | 15.066 | 42 | −167.65634 | 0.007 | 0.0034 |
| Our DFT code | r2scan+rvv10 | 500 | Ni12In8Si12 | 15.066 | 98 | −167.65322 | 0.008 | 0.0276 |
| Our DFT code | r2scan+rvv10 | 500 | Ni12In8Si12 | 15.066 | 74 | −167.65184 | 0.096 | 0.0007 |
| Our DFT code | r2scan+rvv10 | 500 | Ni12In8Si12 | 15.217 | 74 | −167.62423 | −1.082 | 0.0004 |
| Our DFT code | r2scan+rvv10 | 500 | Ni12In8Si12 | 15.217 | 74 | −167.61937 | −1.164 | 0.0013 |
| Our DFT code | r2scan+rvv10 | 500 | Ni12In8Si12 | 15.217 | 74 | −167.63605 | −0.725 | 0.0013 |
| Our DFT code | r2scan+rvv10 | 500 | Ni12In8Si12 | 15.066 | 74 | −167.63811 | 0.090 | 0.0013 |
| Our DFT code | r2scan+rvv10 | 500 | Ni12In8Si12 | 15.066 | 74 | −167.64250 | 0.137 | 0.0009 |
| Our DFT code | r2scan+rvv10 | 500 | Ni12In8Si12 | 15.077 | 74 | −167.65300 | −0.001 | 0.0012 |
| Our DFT code | r2scan+rvv10 | 500 | Ni12In8Si12 | 15.107 | 74 | −167.64640 | −0.305 | 0.0008 |
| Our DFT code | r2scan+rvv10 | 500 | Ni12In8Si12 | 15.081 | 74 | −167.65712 | −0.024 | 0.0006 |
| Our DFT code | r2scan+rvv10 | 500 | Ni12In8Si12 | 15.075 | 74 | −167.65714 | 0.006 | 0.0024 |
| Our DFT code | r2scan+rvv10 | 500 | Ni12In8Si12 | 15.076 | 74 | −167.65715 | −0.004 | 0.0026 |
| Our DFT code | r2scan+rvv10 | 500 | Ni12In8Si12 | 15.076 | 74 | −167.65715 | 0.000 | 0.0025 |
| Our DFT code | r2scan+rvv10 | 500 | Ni12In8Si12 | 15.087 | 74 | −167.65126 | −0.076 | 0.0007 |
| Our DFT code | r2scan+rvv10 | 500 | Ni12In8Si12 | 15.078 | 74 | −167.65193 | −0.001 | 0.0009 |
| Our DFT code | r2scan+rvv10 | 500 | Ni12In8Si12 | 15.078 | 74 | −167.65193 | 0.001 | 0.0011 |
